# Excerpts of the magnetic runs: BaEuZnBr6 (part 2 of 3)

These runs are our DFT code's, and start from VASP's structure. Unless another functional is named they are based on r²SCAN, with a Hubbard U where the polymorph has one.

The nominal charges in BaEuZnBr6 are Ba +2, Eu +2, Zn +2 and Br -1.



Our DFT code, high-frequency dielectric tensor by linear response in HSE06, polymorph F2, and the hybrid's share of exact exchange
  3.248    0.014    0.008
  0.014    3.252   -0.022
  0.008   -0.022    3.288
3 / trace = 3 / 9.788 = 0.306
Our DFT code warned that the k-mesh looks too coarse for this response.

On the structure relaxed in r2SCAN+EpsX+D4, polymorph F2 (36 atoms, P1, 32.747 Å³ an atom). The gaps are between the points of a coarse k-mesh, and so are upper limits
method and order              E (eV)         gap (eV)  net moment (μB)  moments (μB)
r2SCAN+EpsX+D4, lowest order  -139355.39388  5.24      28.0             Eu +6.96,+6.96,+6.96,+6.96
HSE06+D4, lowest order        -139084.66726  3.401     28.0             Eu +6.95,+6.94,+6.94,+6.94

The lowest order's own cell after that relaxation, and its moments over 0.3 μB, polymorph F2
a =   7.4913  -0.0044   0.0047  (Å; length 7.491)
b =   0.0679   7.5589   0.0064  (Å; length 7.559)
c =   1.7847   0.2533  20.8201  (Å; length 20.898)
element  fractional position   moment (μB)
Eu       0.1303 0.9921 0.7584  +6.96
Eu       0.6731 0.9964 0.5855  +6.96
Eu       0.1718 0.4960 0.5842  +6.96
Eu       0.5623 0.7512 0.0836  +6.96

Starting structure, polymorph F3 (state F3-1), as r²SCAN+rVV10 relaxed it
atoms  volume (Å³ an atom)
36     32.191

Mean energy of the shell's filled levels (eV), polymorph F3, and the U at which r²SCAN+U meets HSE06: U in + (HSE06 − at U in) / (at U in + 1 − at U in)
element  measured from                       HSE06  at U in  at U in + 1  U (eV)
Eu       the mean of the filled Br p levels  3.087  2.504    2.003        2.83

Mean energy of the shell's filled levels (eV), polymorph F3, and the U at which r²SCAN+U meets HSE06: U in + (HSE06 − at U in) / (at U in + 1 − at U in)
element  measured from                       HSE06  at U in  at U in + 1  U (eV)
Eu       the mean of the filled Br p levels  3.087  3.083    2.586        2.82

U by element, polymorph F3. The U used comes from the state before the last search, as the mean over that element's sites, and the last column is how far it moves when recalculated in that search's lowest state
element  U used (eV)  from              change (eV)
Eu       2.83         matched to HSE06  -0.01

Occupation-matrix control in r²SCAN+U, polymorph F3, Eu with 7 electrons: 1 of 1 starts converged (its two orbital bases give 1 distinct high-spin filling), and the lowest 1 are listed
start                                              above lowest (eV an ion)  gap (eV)  moments (μB)
↑ x3 y3 z3 x(y2-z2) y(z2-x2) z(x2-y2) xyz, ↓ none  0.0000                    2.61      Eu |m| 6.93 to 6.94

Our DFT code, U-ramping in r²SCAN+U, polymorph F3 (some columns)
ramp step   1: up U = 0.0000 eV  F+E_penalty+E_count = -139380.13566227 eV  (n_scf = 39, accepted)
ramp step   2: up U = 0.2500 eV  F+E_penalty+E_count = -139380.11941961 eV  (n_scf = 9, accepted)
ramp step   3: up U = 0.5000 eV  F+E_penalty+E_count = -139380.10381067 eV  (n_scf = 9, accepted)
ramp step   4: up U = 1.0000 eV  F+E_penalty+E_count = -139380.07426999 eV  (n_scf = 10, accepted)
ramp step   5: up U = 1.5000 eV  F+E_penalty+E_count = -139380.04666777 eV  (n_scf = 9, accepted)
ramp step   6: up U = 2.2500 eV  F+E_penalty+E_count = -139380.00830560 eV  (n_scf = 9, accepted)
ramp step   7: up U = 2.8300 eV  F+E_penalty+E_count = -139379.98076120 eV  (n_scf = 9, accepted)

The routes to the ground state at that U, polymorph F3. Each is named for its start, which the run is free to leave. The fillings tried have the nominal charge's count of electrons, or one within an electron of it. Where none of them beat the state that the search began with, an element's lowest filling is that state's
route                          E (eV)         gap (eV)  moments (μB)
lowest of all                  -139379.98076  2.612     Eu +6.94,+6.93,+6.93,+6.93
each element's lowest filling  -139379.98075  2.613     Eu +6.94,+6.93,+6.93,+6.93
Our code's search              -139379.98076  2.612     Eu +6.94,+6.93,+6.93,+6.93
U-ramping                      -139379.98076  2.612     Eu +6.94,+6.93,+6.93,+6.93

The state that goes on, after relaxation of the cell and atoms in r²SCAN+U+D4, polymorph F3
state      atoms  volume (Å³ an atom)  space group  E (eV)         gap (eV)  moments (μB)
filling 1  36     32.659               P1           -139383.23409  2.651     Eu +6.94,+6.94,+6.93,+6.93

The primitive cell to which the supercells and wavevectors below refer, and its spins, polymorph F3
a =   7.5355   0.0041   0.0072  (Å; length 7.536)
b =  -0.0562   7.5457   0.0044  (Å; length 7.546)
c =  -1.7817  -1.7125  20.6744  (Å; length 20.822)
element  fractional position   moment (μB)
Eu       0.3875 0.6686 0.7377  +6.94
Eu       0.8112 0.0959 0.4183  +6.94
Eu       0.9294 0.7074 0.9127  +6.93
Eu       0.4307 0.2074 0.9128  +6.93

Collinear spin orders in r²SCAN+U, polymorph F3: the lowest 14 of 33, each against parallel spins in its own supercell (rows of the matrix on the primitive cell)
supercell    spins     above parallel (meV a primitive cell)  gap (eV)
100/010/002  uuuudddd  0.001                                  2.68
100/010/002  uduududd  0.058                                  2.68
100/010/001  uduu      0.059                                  2.68
100/011/002  uuuudddd  0.953                                  2.71
100/011/002  uduududd  0.955                                  2.71
100/011/002  ududdudu  0.965                                  2.71
100/011/002  uuuddddu  0.965                                  2.71
100/010/001  uudd      1.236                                  2.67
100/010/002  uudddduu  1.236                                  2.68
110/020/001  udduduud  1.258                                  2.72
101/011/002  udduduud  1.259                                  2.72
110/020/001  uududdud  1.260                                  2.72
110/020/001  uuuddddu  1.261                                  2.72
110/020/001  ududdudu  1.262                                  2.72

The order that is called the lowest from here on, polymorph F3
uuuu in 100/010/001

Heisenberg fit, E = −Σ J s·s′ over pairs of unit spins within 11.35 Å, polymorph F3: 33 orders, rms energy 1.382 meV, rms miss of an order that is left out 0.004 meV
pair   distance (Å)  pairs a cell  J (meV)         error (meV)
Eu–Eu  5.22–5.23     4             0.152           0.000
Eu–Eu  5.31–5.32     2             0.148           0.000
Eu–Eu  5.34–5.36     2             0.151           0.000
Eu–Eu  7.54–7.55     8             0.001           0.000
Eu–Eu  8.47–8.48     2             0.007           0.000
Eu–Eu  8.50–8.50     2             0.007           0.000
Eu–Eu  9.14–9.16     3             not determined
Eu–Eu  9.16–9.18     2             0.001           0.000
Eu–Eu  9.19–9.21     3             not determined
Eu–Eu  10.63–10.63   4             not determined
Eu–Eu  10.70–10.70   4             not determined
Eu–Eu  10.77–10.77   1             0.000           0.001
Eu–Eu  10.81–10.81   1             -0.000          0.001
Eu–Eu  10.89–10.91   4             0.000           0.000

Our DFT code, HSE06, polymorph F3, the lowest order, run in supercell 100/010/002
Crystal: 72 atoms, lattice volume = 2351.457 Å³
Magnetization: 56.0000 μB (352.0000 up, 296.0000 down)
Absolute magnetization: 56.7759 μB (∫|ρ↑−ρ↓|, with the PAW one-centre terms)
E sigma→0 (E₀):  -278152.884999 eV

Our DFT code, HSE06, polymorph F3, a rival (uuuudddd in 100/010/002), run in supercell 100/010/002
Crystal: 72 atoms, lattice volume = 2351.457 Å³
Magnetization: 0.0000 μB (324.0000 up, 324.0000 down)
Absolute magnetization: 56.7756 μB (∫|ρ↑−ρ↓|, with the PAW one-centre terms)
E sigma→0 (E₀):  -278152.884998 eV

That rival above the lowest order, polymorph F3. It is the closest among the orders that fit one supercell with the lowest, kept their moments before the hybrid and differ from it in the fitted pairs' alignments. The hybrid's difference is rounded to a hundredth of a meV
functional  meV a primitive cell
r²SCAN+U    0.001
HSE06       0.000

Classical Monte Carlo on the fitted couplings, without anisotropy, polymorph F3. Those that aren't determined keep the damped fit's own values. The order parameter m is the root of the spins' share in their strongest wavevector, and the other columns are the largest cell's. χ is from the net moment's mean square with nothing subtracted, so in a cell with a net moment it grows with the cell
T (K)   m, 288 spins  m, 1600 spins  m, 3136 spins  C (k_B a spin)  χ (μB/T a spin)  net moment / saturation  wavevector
0.0759  0.868         0.886          0.900          0.84            3.58e+05         0.897                    0 0 0
0.101   0.858         0.692          0.865          0.99            2.48e+05         0.860                    0 0 0
0.134   0.774         0.729          0.872          1.16            1.88e+05         0.861                    0 0 0
0.177   0.805         0.705          0.696          1.02            8.83e+04         0.680                    0 0 0
0.235   0.756         0.699          0.695          0.97            2.2e+04          0.388                    0 0 0.25
0.312   0.766         0.618          0.625          0.71            2.38e+04         0.466                    0 0 0.25
0.414   0.660         0.626          0.523          1.05            1.82e+04         0.471                    0 0 0
0.55    0.682         0.568          0.541          0.87            1.16e+04         0.433                    0 0 0.25
0.73    0.653         0.525          0.612          0.82            1.44e+04         0.554                    0 0 0
0.969   0.621         0.492          0.480          0.94            2.79e+03         0.274                    0 0 0.25
1.29    0.557         0.493          0.444          0.82            2.16e+03         0.265                    0 0 0.25
1.71    0.456         0.339          0.315          1.60            450              0.139                    0 0 0.25
2.11    0.334         0.197          0.150          1.10            99.2             0.073                    0 0 0.25
2.8     0.247         0.131          0.099          0.49            20.8             0.038                    0 0 0.25
3.72    0.228         0.110          0.082          0.26            8.17             0.027                    0 0 0.25

Peaks in that Monte Carlo, polymorph F3
spins  peak of m's variance (K)  maximum of smoothed C (K)  its height (k_B a spin)
288    0.31                      1.83                       1.38
1600   0.82                      1.71                       1.16
3136   0.25                      1.71                       1.44
peak of m's variance for 8 sets of couplings drawn from the fit's errors, each cooled through half as many temperatures, 288 spins (K): 0.22, 0.62, 0.6, 0.61, 0.6, 0.15, 0.61, 0.62
their standard deviation (K): 0.2
m at the lowest temperature (0.0707 K), from the smallest cell to the largest: 0.794, 0.859, 0.912
the largest cell's strongest wavevector at the 18 temperatures below the peak: 0 0 0 at 15; 0 0 0.25 at 3
its highest m there: 0.912
changes of that wavevector where m > 0.7: 0.19–0.22 K, [0.0, 0.0, 0.0] to [0.0, 0.0, 0.25]
m stays large well above the peak of its variance, so that peak may lie below the temperature at which the order is lost

The lowest order after its own relaxation in r²SCAN+U+D4, polymorph F3
state         atoms  volume (Å³ an atom)  space group  E (eV)         gap (eV)  moments (μB)
lowest order  36     32.659               P1           -139383.23409  2.651     Eu +6.94,+6.94,+6.93,+6.93



Our DFT code, the lowest of the runs with spin–orbit coupling, polymorph F3. Fully relativistic potentials give this energy a zero of its own.
Magnetization: |M| = 27.9034 μB,  M = (-5.5889, +2.3606, -27.2359) μB
E sigma→0 (E₀):  -139162.383044 eV
--- Hubbard shell moments (per corrected site; Tr N in electrons; μ in μ_B) ---
  shell 0 (Eu): Tr N=7.0053  μ_S=(-1.3933, +0.5885, -6.7900)  μ_L=(-0.0016, +0.0007, -0.0074)  μ=(-1.3949, +0.5892, -6.7973)
  shell 1 (Eu): Tr N=7.0046  μ_S=(-1.3931, +0.5884, -6.7886)  μ_L=(-0.0014, +0.0006, -0.0069)  μ=(-1.3945, +0.5890, -6.7956)
  shell 2 (Eu): Tr N=7.0075  μ_S=(-1.3939, +0.5887, -6.7929)  μ_L=(-0.0017, +0.0007, -0.0083)  μ=(-1.3956, +0.5895, -6.8012)
  shell 3 (Eu): Tr N=7.0075  μ_S=(-1.3939, +0.5887, -6.7928)  μ_L=(-0.0017, +0.0007, -0.0083)  μ=(-1.3956, +0.5895, -6.8012)



Our DFT code, high-frequency dielectric tensor by linear response in HSE06, polymorph F3, and the hybrid's share of exact exchange
  3.292   -0.019   -0.008
 -0.019    3.281   -0.008
 -0.008   -0.008    3.352
3 / trace = 3 / 9.925 = 0.302
Our DFT code warned that the k-mesh looks too coarse for this response.

On the structure relaxed in r2SCAN+EpsX+D4, polymorph F3 (36 atoms, P1, 32.441 Å³ an atom). The gaps are between the points of a coarse k-mesh, and so are upper limits
method and order              E (eV)         gap (eV)  net moment (μB)  moments (μB)
r2SCAN+EpsX+D4, lowest order  -139355.70031  5.185     28.0             Eu +6.96,+6.96,+6.96,+6.96
HSE06+D4, lowest order        -139084.61592  3.395     28.0             Eu +6.95,+6.94,+6.94,+6.94

The lowest order's own cell after that relaxation, and its moments over 0.3 μB, polymorph F3
a =   7.5163   0.0041   0.0038  (Å; length 7.516)
b =  -0.0561   7.5267   0.0009  (Å; length 7.527)
c =  -1.7863  -1.7178  20.6427  (Å; length 20.791)
element  fractional position   moment (μB)
Eu       0.3878 0.6683 0.7376  +6.96
Eu       0.8105 0.0947 0.4180  +6.96
Eu       0.9297 0.7080 0.9129  +6.96
Eu       0.4307 0.2079 0.9130  +6.96

Starting structure, polymorph S268, as r²SCAN+rVV10 relaxed it
atoms  volume (Å³ an atom)
54     32.423

Mean energy of the shell's filled levels (eV), polymorph S268, and the U at which r²SCAN+U meets HSE06: U in + (HSE06 − at U in) / (at U in + 1 − at U in)
element  measured from                       HSE06  at U in  at U in + 1  U (eV)
Eu       the mean of the filled Br p levels  3.061  2.476    1.976        2.83

Mean energy of the shell's filled levels (eV), polymorph S268, and the U at which r²SCAN+U meets HSE06: U in + (HSE06 − at U in) / (at U in + 1 − at U in)
element  measured from                       HSE06  at U in  at U in + 1  U (eV)
Eu       the mean of the filled Br p levels  3.061  3.058    2.562        2.82

U by element, polymorph S268. The U used comes from the state before the last search, as the mean over that element's sites, and the last column is how far it moves when recalculated in that search's lowest state
element  U used (eV)  from              change (eV)
Eu       2.83         matched to HSE06  -0.01

Occupation-matrix control in r²SCAN+U, polymorph S268, Eu with 7 electrons: 1 of 1 starts converged (its two orbital bases give 1 distinct high-spin filling), and the lowest 1 are listed
start                                              above lowest (eV an ion)  gap (eV)  moments (μB)
↑ x3 y3 z3 x(y2-z2) y(z2-x2) z(x2-y2) xyz, ↓ none  0.0000                    2.56      Eu |m| 6.93 to 6.94

Our DFT code, U-ramping in r²SCAN+U, polymorph S268 (some columns)
ramp step   1: up U = 0.0000 eV  F+E_penalty+E_count = -209070.19169779 eV  (n_scf = 24, accepted)
ramp step   2: up U = 0.2500 eV  F+E_penalty+E_count = -209070.16833171 eV  (n_scf = 9, accepted)
ramp step   3: up U = 0.5000 eV  F+E_penalty+E_count = -209070.14584444 eV  (n_scf = 9, accepted)
ramp step   4: up U = 1.0000 eV  F+E_penalty+E_count = -209070.10319503 eV  (n_scf = 10, accepted)
ramp step   5: up U = 1.5000 eV  F+E_penalty+E_count = -209070.06323755 eV  (n_scf = 9, accepted)
ramp step   6: up U = 2.2500 eV  F+E_penalty+E_count = -209070.00754285 eV  (n_scf = 9, accepted)
ramp step   7: up U = 2.8300 eV  F+E_penalty+E_count = -209069.96744830 eV  (n_scf = 8, accepted)

The routes to the ground state at that U, polymorph S268. Each is named for its start, which the run is free to leave. The fillings tried have the nominal charge's count of electrons, or one within an electron of it. Where none of them beat the state that the search began with, an element's lowest filling is that state's
route                          E (eV)         gap (eV)  moments (μB)
lowest of all                  -209069.96745  2.561     Eu +6.93,+6.93,+6.93,+6.93,+6.93,+6.94
each element's lowest filling  -209069.96744  2.563     Eu +6.93,+6.93,+6.93,+6.93,+6.93,+6.94
Our code's search              -209069.96745  2.562     Eu +6.93,+6.93,+6.93,+6.93,+6.93,+6.94
U-ramping                      -209069.96745  2.561     Eu +6.93,+6.93,+6.93,+6.93,+6.93,+6.94

The state that goes on, after relaxation of the cell and atoms in r²SCAN+U+D4, polymorph S268
state      atoms  volume (Å³ an atom)  space group  E (eV)         gap (eV)  moments (μB)
filling 1  54     32.921               P1           -209074.81678  2.606     Eu +6.93,+6.93,+6.93,+6.93,+6.93,+6.94

The primitive cell to which the supercells and wavevectors below refer, and its spins, polymorph S268
a =   7.5076  -0.0088  -0.0110  (Å; length 7.508)
b =   0.1022   7.5652  -0.0027  (Å; length 7.566)
c =   1.8401   0.5472  31.2963  (Å; length 31.355)
element  fractional position   moment (μB)
Eu       0.5675 0.7391 0.2257  +6.93
Eu       0.0946 0.7498 0.1078  +6.93
Eu       0.2380 0.4974 0.5586  +6.93
Eu       0.7636 0.5081 0.4407  +6.93
Eu       0.9078 0.2554 0.8914  +6.93
Eu       0.4321 0.2646 0.7744  +6.94

Collinear spin orders in r²SCAN+U, polymorph S268: the lowest 14 of 26, each against parallel spins in its own supercell (rows of the matrix on the primitive cell)
supercell    spins         above parallel (meV a primitive cell)  gap (eV)
100/010/002  uuuudddddduu  0.025                                  2.64
100/010/002  uudddddduuuu  0.025                                  2.63
100/010/002  uuuuuudddddd  0.045                                  2.65
100/020/001  uuuuuudddddd  0.069                                  2.67
100/010/001  uududd        0.697                                  2.67
100/020/001  uuudddddduuu  0.739                                  2.68
100/010/001  uuuddd        0.741                                  2.67
100/010/001  uudddu        0.822                                  2.67
101/010/002  uddududuudud  1.127                                  2.68
101/010/002  udddddduuuuu  1.128                                  2.68
101/011/002  ududdududuud  1.133                                  2.69
101/011/002  uduudddudduu  1.136                                  2.69
101/010/002  uudududdudud  1.152                                  2.68
101/011/002  uuudduddduud  1.152                                  2.69

The order that is called the lowest from here on, polymorph S268
uuuuuu in 100/010/001

Heisenberg fit, E = −Σ J s·s′ over pairs of unit spins within 8.36 Å, polymorph S268: 26 orders, rms energy 1.230 meV, rms miss of an order that is left out 0.019 meV
pair   distance (Å)  pairs a cell  J (meV)  error (meV)
Eu–Eu  5.22–5.22     1             0.189    0.004
Eu–Eu  5.25–5.27     4             0.168    0.001
Eu–Eu  5.28–5.28     1             0.153    0.004
Eu–Eu  7.16–7.16     1             0.011    0.004
Eu–Eu  7.19–7.19     1             0.011    0.004
Eu–Eu  7.51–7.51     6             0.006    0.001
Eu–Eu  7.57–7.57     6             0.002    0.001
Eu–Eu  7.92–7.92     1             0.010    0.004
Eu–Eu  8.01–8.01     1             0.013    0.004

Our DFT code, HSE06, polymorph S268, the lowest order, run in supercell 100/010/002
Crystal: 108 atoms, lattice volume = 3555.429 Å³
Magnetization: 84.0000 μB (528.0000 up, 444.0000 down)
Absolute magnetization: 85.1954 μB (∫|ρ↑−ρ↓|, with the PAW one-centre terms)
E sigma→0 (E₀):  -417229.504596 eV

Our DFT code, HSE06, polymorph S268, a rival (uuuudddddduu in 100/010/002), run in supercell 100/010/002
Crystal: 108 atoms, lattice volume = 3555.429 Å³
Magnetization: 0.0000 μB (486.0000 up, 486.0000 down)
Absolute magnetization: 85.1942 μB (∫|ρ↑−ρ↓|, with the PAW one-centre terms)
E sigma→0 (E₀):  -417229.504573 eV

That rival above the lowest order, polymorph S268. It is the closest among the orders that fit one supercell with the lowest, kept their moments before the hybrid and differ from it in the fitted pairs' alignments. The hybrid's difference is rounded to a hundredth of a meV
functional  meV a primitive cell
r²SCAN+U    0.025
HSE06       0.010

Classical Monte Carlo on the fitted couplings, without anisotropy, polymorph S268. The order parameter m is the root of the spins' share in their strongest wavevector, and the other columns are the largest cell's. χ is from the net moment's mean square with nothing subtracted, so in a cell with a net moment it grows with the cell
T (K)  m, 432 spins  m, 1200 spins  m, 4704 spins  C (k_B a spin)  χ (μB/T a spin)  net moment / saturation  wavevector
0.102  0.896         0.893          0.891          0.99            3.95e+05         0.891                    0 0 0
0.135  0.853         0.867          0.849          1.19            2.7e+05          0.848                    0 0 0
0.179  0.820         0.812          0.812          1.11            1.86e+05         0.812                    0 0 0
0.238  0.743         0.713          0.728          1.18            1.13e+05         0.727                    0 0 0
0.315  0.611         0.574          0.562          1.23            5.08e+04         0.560                    0 0 0
0.419  0.431         0.387          0.319          1.28            1.2e+04          0.311                    0 0 0
0.556  0.362         0.246          0.143          0.95            449              0.065                    0 0.071 0
0.737  0.309         0.197          0.110          0.71            111              0.037                    0 0 0.25
0.979  0.268         0.174          0.095          0.90            49.2             0.028                    0 0.143 0.25

Peaks in that Monte Carlo, polymorph S268
spins  peak of m's variance (K)  maximum of smoothed C (K)  its height (k_B a spin)
432    0.31                      0.339                      1.20
1200   0.41                      0.363                      1.32
4704   0.32                      0.449                      1.43
peak of m's variance for 8 sets of couplings drawn from the fit's errors, each cooled through half as many temperatures, 432 spins (K): 0.35, 0.33, 0.36, 0.41, 0.33, 0.34, 0.33, 0.31
their standard deviation (K): 0.03
m at the lowest temperature (0.0305 K), from the smallest cell to the largest: 0.968, 0.972, 0.971
the largest cell's strongest wavevector at the 34 temperatures below the peak: 0 0 0 at 34
its highest m there: 0.971

The lowest order after its own relaxation in r²SCAN+U+D4, polymorph S268
state         atoms  volume (Å³ an atom)  space group  E (eV)         gap (eV)  moments (μB)
lowest order  54     32.921               P1           -209074.81678  2.606     Eu +6.93,+6.93,+6.93,+6.93,+6.93,+6.94


Our DFT code, the lowest of the runs with spin–orbit coupling, polymorph S268. Fully relativistic potentials give this energy a zero of its own.
Magnetization: |M| = 41.8552 μB,  M = (+22.4609, +13.4990, -32.6365) μB
E sigma→0 (E₀):  -208743.572058 eV
--- Hubbard shell moments (per corrected site; Tr N in electrons; μ in μ_B) ---
  shell 0 (Eu): Tr N=7.0066  μ_S=(+3.7339, +2.2441, -5.4255)  μ_L=(+0.0043, +0.0026, -0.0063)  μ=(+3.7382, +2.2467, -5.4317)
  shell 1 (Eu): Tr N=7.0063  μ_S=(+3.7340, +2.2441, -5.4256)  μ_L=(+0.0043, +0.0026, -0.0062)  μ=(+3.7383, +2.2468, -5.4318)
  shell 2 (Eu): Tr N=7.0066  μ_S=(+3.7339, +2.2441, -5.4254)  μ_L=(+0.0043, +0.0026, -0.0062)  μ=(+3.7382, +2.2467, -5.4317)
  shell 3 (Eu): Tr N=7.0066  μ_S=(+3.7339, +2.2441, -5.4254)  μ_L=(+0.0043, +0.0026, -0.0062)  μ=(+3.7382, +2.2467, -5.4317)
  shell 4 (Eu): Tr N=7.0064  μ_S=(+3.7340, +2.2442, -5.4257)  μ_L=(+0.0043, +0.0027, -0.0063)  μ=(+3.7384, +2.2469, -5.4320)
  (the other shells' lines are left out)



Our DFT code, high-frequency dielectric tensor by linear response in HSE06, polymorph S268, and the hybrid's share of exact exchange
  3.277    0.021    0.024
  0.021    3.234   -0.015
  0.024   -0.015    3.309
3 / trace = 3 / 9.820 = 0.306
Our DFT code warned that the k-mesh looks too coarse for this response.

On the structure relaxed in r2SCAN+EpsX+D4, polymorph S268 (54 atoms, P1, 32.702 Å³ an atom). The gaps are between the points of a coarse k-mesh, and so are upper limits
method and order              E (eV)         gap (eV)  net moment (μB)  moments (μB)
r2SCAN+EpsX+D4, lowest order  -209032.95005  5.219     42.0             Eu +6.96,+6.96,+6.96,+6.96,+6.96,+6.96
HSE06+D4, lowest order        -208626.87356  3.368     42.0             Eu +6.94,+6.94,+6.94,+6.94,+6.94,+6.94

The lowest order's own cell after that relaxation, and its moments over 0.3 μB, polymorph S268
a =   7.4895  -0.0078  -0.0078  (Å; length 7.490)
b =   0.1030   7.5428  -0.0073  (Å; length 7.543)
c =   1.8489   0.5264  31.2566  (Å; length 31.316)
element  fractional position   moment (μB)
Eu       0.5669 0.7399 0.2258  +6.96
Eu       0.0949 0.7497 0.1077  +6.96
Eu       0.2376 0.4979 0.5587  +6.96
Eu       0.7641 0.5074 0.4406  +6.96
Eu       0.9073 0.2548 0.8915  +6.96
Eu       0.4327 0.2632 0.7743  +6.96

Starting structure, polymorph S269, as r²SCAN+rVV10 relaxed it
atoms  volume (Å³ an atom)
18     33.007

Mean energy of the shell's filled levels (eV), polymorph S269, and the U at which r²SCAN+U meets HSE06: U in + (HSE06 − at U in) / (at U in + 1 − at U in)
element  measured from                       HSE06  at U in  at U in + 1  U (eV)
Eu       the mean of the filled Br p levels  3.114  2.538    2.042        2.84

Mean energy of the shell's filled levels (eV), polymorph S269, and the U at which r²SCAN+U meets HSE06: U in + (HSE06 − at U in) / (at U in + 1 − at U in)
element  measured from                       HSE06  at U in  at U in + 1  U (eV)
Eu       the mean of the filled Br p levels  3.114  3.113    2.618        2.84

U by element, polymorph S269. The U used comes from the state before the last search, as the mean over that element's sites, and the last column is how far it moves when recalculated in that search's lowest state
element  U used (eV)  from              change (eV)
Eu       2.84         matched to HSE06  0.0

Occupation-matrix control in r²SCAN+U, polymorph S269, Eu with 7 electrons: 1 of 1 starts converged (its two orbital bases give 1 distinct high-spin filling), and the lowest 1 are listed
start                                              above lowest (eV an ion)  gap (eV)  moments (μB)
↑ x3 y3 z3 x(y2-z2) y(z2-x2) z(x2-y2) xyz, ↓ none  0.0000                    2.57      Eu +6.91,+6.91

Our DFT code, U-ramping in r²SCAN+U, polymorph S269 (some columns)
ramp step   1: up U = 0.0000 eV  F+E_penalty+E_count = -69690.15252955 eV  (n_scf = 23, accepted)
ramp step   2: up U = 0.2500 eV  F+E_penalty+E_count = -69690.14367437 eV  (n_scf = 9, accepted)
ramp step   3: up U = 0.5000 eV  F+E_penalty+E_count = -69690.13516268 eV  (n_scf = 9, accepted)
ramp step   4: up U = 1.0000 eV  F+E_penalty+E_count = -69690.11905304 eV  (n_scf = 9, accepted)
ramp step   5: up U = 1.5000 eV  F+E_penalty+E_count = -69690.10400576 eV  (n_scf = 9, accepted)
ramp step   6: up U = 2.2500 eV  F+E_penalty+E_count = -69690.08311260 eV  (n_scf = 9, accepted)
ramp step   7: up U = 2.8400 eV  F+E_penalty+E_count = -69690.06788145 eV  (n_scf = 9, accepted)

The routes to the ground state at that U, polymorph S269. Each is named for its start, which the run is free to leave. The fillings tried have the nominal charge's count of electrons, or one within an electron of it. Where none of them beat the state that the search began with, an element's lowest filling is that state's
route                          E (eV)        gap (eV)  moments (μB)
lowest of all                  -69690.06788  2.569     Eu +6.91,+6.91
each element's lowest filling  -69690.06788  2.569     Eu +6.91,+6.91
Our code's search              -69690.06788  2.569     Eu +6.91,+6.91
U-ramping                      -69690.06788  2.569     Eu +6.91,+6.91

The state that goes on, after relaxation of the cell and atoms in r²SCAN+U+D4, polymorph S269
state      atoms  volume (Å³ an atom)  space group  E (eV)        gap (eV)  moments (μB)
filling 1  18     33.559               P1           -69691.65957  2.614     Eu +6.91,+6.91

The primitive cell to which the supercells and wavevectors below refer, and its spins, polymorph S269
a =   7.5489  -0.0128  -0.0296  (Å; length 7.549)
b =   0.0956   7.6507   0.0336  (Å; length 7.651)
c =   1.7121   2.4429  10.4630  (Å; length 10.880)
element  fractional position   moment (μB)
Eu       0.5019 0.3049 0.1409  +6.91
Eu       0.0772 0.8024 0.1437  +6.91

Collinear spin orders in r²SCAN+U, polymorph S269: the lowest 14 of 27, each against parallel spins in its own supercell (rows of the matrix on the primitive cell)
supercell    spins     above parallel (meV a primitive cell)  gap (eV)
100/010/004  uuuuuudd  0.002                                  2.63
100/010/002  uudd      0.003                                  2.65
110/021/002  uuddduud  0.266                                  2.67
101/010/002  uudd      0.338                                  2.67
200/010/001  uudd      0.338                                  2.67
130/040/001  uuuddddu  0.409                                  2.67
111/021/002  uuduuddd  0.410                                  2.67
100/011/002  uddu      0.484                                  2.67
100/012/004  ududdudu  0.484                                  2.67
100/020/001  uddu      0.485                                  2.67
102/012/004  ududdudu  0.524                                  2.67
101/011/002  uddu      0.524                                  2.67
110/020/001  uddu      0.524                                  2.67
102/012/004  uuuudddd  0.567                                  2.67
